# A search under pressure: KRbTlP3O9

DFT here is VASP in r²SCAN+rVV10.

P1 at 10 GPa, as DFT relaxed it:
P1; a 6.681, b 7.153, c 8.641, α 79.2, β 85.8, γ 65.2
K 0.589 0.328 0.165
K 0.088 0.342 0.157
Rb 0.728 0.999 0.496
Rb 0.950 0.675 0.829
Tl 0.237 0.999 0.496
Tl 0.443 0.673 0.826
P 0.651 0.828 0.161
P 0.061 0.882 0.124
P 0.319 0.493 0.490
P 0.738 0.529 0.450
P 0.978 0.182 0.834
P 0.397 0.217 0.795
O 0.306 0.346 0.396
O 0.373 0.319 0.933
O 0.204 0.658 0.128
O 0.793 0.693 0.319
O 0.815 0.925 0.071
O 0.456 0.003 0.208
O 0.916 0.076 0.729
O 0.027 0.994 0.258
O 0.866 0.317 0.413
O 0.462 0.352 0.646
O 0.485 0.590 0.405
O 0.123 0.668 0.536
O 0.644 0.673 0.072
O 0.746 0.586 0.604
O 0.542 0.994 0.797
O 0.133 0.008 0.974
O 0.153 0.260 0.741
O 0.817 0.350 0.914
K has 10 O at 2.58–3.01 Å; Rb has 10 O at 2.69–3.19 Å; Tl has 8 O at 2.58–2.97 Å; P has 4 O at 1.47–1.62 Å.

VASP's OSZICAR for P1 at 10 GPa, and the stress from its OUTCAR, to which the script adds a correction for the finite basis (the Pulay stress):
       N       E                     dE             d eps       ncg     rms          rms(c)
DAV:   1    -0.377521616720E+03   -0.37752E+03   -0.96189E+00 12400   0.257E+01    0.832E+01
DAV:   2    -0.377414134368E+03    0.10748E+00   -0.15271E+00 12296   0.106E+01    0.537E+01
DAV:   3    -0.377407279980E+03    0.68544E-02   -0.72829E-01 13672   0.827E+00    0.132E+01
DAV:   4    -0.377362600290E+03    0.44680E-01   -0.25433E-01 12424   0.516E+00    0.644E+00
DAV:   5    -0.377369908007E+03   -0.73077E-02   -0.10844E-01 13816   0.142E+00    0.348E+00
DAV:   6    -0.377367130083E+03    0.27779E-02   -0.18641E-02 14016   0.999E-01    0.350E+00
DAV:   7    -0.377367271382E+03   -0.14130E-03   -0.81469E-03 13968   0.574E-01    0.211E-01
DAV:   8    -0.377367093558E+03    0.17782E-03   -0.13748E-03 13960   0.327E-01    0.516E-01
DAV:   9    -0.377367139871E+03   -0.46313E-04   -0.68709E-04 14072   0.134E-01    0.239E-01
DAV:  10    -0.377367133400E+03    0.64716E-05   -0.91193E-05 11080   0.700E-02    0.713E-02
DAV:  11    -0.377367134831E+03   -0.14311E-05   -0.34514E-05  8096   0.332E-02
   1 F= -.37736713E+03 E0= -.37736713E+03  d E =-.811283E-95
  in kB      97.64302    97.85728    97.73937     0.13928    -0.04952    -0.11107
  external pressure =       97.75 kB  Pullay stress =        0.00 kB

P2 at 10 GPa, as DFT relaxed it:
P1; a 6.641, b 7.145, c 8.696, α 79.5, β 85.5, γ 65.3
K 0.587 0.825 0.178
K 0.740 0.504 0.500
Rb 0.248 0.479 0.513
Rb 0.082 0.844 0.163
Tl 0.400 0.149 0.851
Tl 0.908 0.173 0.826
P 0.602 0.288 0.210
P 0.012 0.342 0.177
P 0.275 0.944 0.538
P 0.684 0.001 0.502
P 0.928 0.630 0.882
P 0.357 0.654 0.831
O 0.851 0.237 0.260
O 0.219 0.170 0.139
O 0.003 0.504 0.265
O 0.621 0.198 0.066
O 0.877 0.469 0.017
O 0.466 0.507 0.226
O 0.513 0.915 0.597
O 0.870 0.827 0.445
O 0.706 0.144 0.596
O 0.326 0.822 0.409
O 0.536 0.143 0.351
O 0.119 0.165 0.524
O 0.182 0.573 0.924
O 0.525 0.480 0.759
O 0.417 0.767 0.933
O 0.918 0.567 0.732
O 0.202 0.820 0.690
O 0.799 0.846 0.914
K has 9 O at 2.55–2.98 Å; Rb has 10 O at 2.68–3.11 Å; Tl has 8 O at 2.57–2.93 Å; P has 4 O at 1.47–1.62 Å.

VASP's OSZICAR for P2 at 10 GPa, and the stress from its OUTCAR, to which the script adds a correction for the finite basis (the Pulay stress):
       N       E                     dE             d eps       ncg     rms          rms(c)
DAV:   1    -0.377497636583E+03   -0.37750E+03   -0.86374E+00 12520   0.290E+01    0.742E+01
DAV:   2    -0.377493612925E+03    0.40237E-02   -0.20619E+00 12040   0.102E+01    0.515E+01
DAV:   3    -0.377413780281E+03    0.79833E-01   -0.89114E-01 13144   0.116E+01    0.317E+01
DAV:   4    -0.377369821521E+03    0.43959E-01   -0.40370E-01 12096   0.632E+00    0.604E+00
DAV:   5    -0.377371206105E+03   -0.13846E-02   -0.91738E-02 13560   0.145E+00    0.310E+00
DAV:   6    -0.377370580180E+03    0.62593E-03   -0.14790E-02 14216   0.713E-01    0.228E+00
DAV:   7    -0.377370412028E+03    0.16815E-03   -0.29172E-03 12696   0.368E-01    0.417E-01
DAV:   8    -0.377370488232E+03   -0.76204E-04   -0.11855E-03 12880   0.258E-01    0.245E-01
DAV:   9    -0.377370528692E+03   -0.40460E-04   -0.34191E-04 14144   0.952E-02    0.120E-01
DAV:  10    -0.377370532783E+03   -0.40910E-05   -0.64575E-05  9152   0.532E-02
   1 F= -.37737053E+03 E0= -.37737053E+03  d E =-.574849E-89
  in kB      97.45891    98.08393    97.84963     0.11828     0.06839    -0.12382
  external pressure =       97.80 kB  Pullay stress =        0.00 kB

S1990 at 10 GPa, as DFT relaxed it:
P1; a 6.645, b 7.153, c 8.686, α 79.4, β 85.6, γ 65.3
K 0.014 0.773 0.227
K 0.513 0.759 0.237
Rb 0.355 0.112 0.890
Rb 0.868 0.096 0.909
Tl 0.668 0.420 0.573
Tl 0.173 0.447 0.557
P 0.287 0.611 0.904
P 0.870 0.566 0.943
P 0.629 0.922 0.558
P 0.204 0.898 0.607
P 0.957 0.270 0.231
P 0.543 0.220 0.271
O 0.809 0.413 0.079
O 0.455 0.843 0.654
O 0.486 0.437 0.859
O 0.735 0.781 0.971
O 0.878 0.493 0.793
O 0.700 0.025 0.661
O 0.146 0.748 0.748
O 0.790 0.177 0.323
O 0.787 0.752 0.477
O 0.073 0.118 0.627
O 0.205 0.823 0.460
O 0.977 0.415 0.324
O 0.470 0.097 0.423
O 0.122 0.510 0.989
O 0.145 0.096 0.175
O 0.399 0.444 0.263
O 0.576 0.103 0.141
O 0.295 0.761 0.997
K has 10 O at 2.57–3.08 Å; Rb has 9 or 10 O at 2.68–3.07 Å; Tl has 8 O at 2.58–2.95 Å; P has 4 O at 1.47–1.62 Å.

VASP's OSZICAR for S1990 at 10 GPa, and the stress from its OUTCAR, to which the script adds a correction for the finite basis (the Pulay stress):
       N       E                     dE             d eps       ncg     rms          rms(c)
DAV:   1    -0.377773540616E+03   -0.37777E+03   -0.11459E+01 12400   0.260E+01    0.673E+01
DAV:   2    -0.377443881991E+03    0.32966E+00   -0.28328E+00 12048   0.121E+01    0.487E+01
DAV:   3    -0.377443638200E+03    0.24379E-03   -0.18610E+00 13104   0.134E+01    0.422E+01
DAV:   4    -0.377317943812E+03    0.12569E+00   -0.79644E-01 12016   0.875E+00    0.920E+00
DAV:   5    -0.377330992370E+03   -0.13049E-01   -0.16672E-01 12992   0.163E+00    0.139E+01
DAV:   6    -0.377323728767E+03    0.72636E-02   -0.19498E-02 13664   0.138E+00    0.484E+00
DAV:   7    -0.377323631612E+03    0.97155E-04   -0.21650E-02 13232   0.743E-01    0.711E+00
DAV:   8    -0.377322845616E+03    0.78600E-03   -0.49340E-03 11176   0.539E-01    0.595E+00
DAV:   9    -0.377321860203E+03    0.98541E-03   -0.60441E-03 14024   0.509E-01    0.546E-01
DAV:  10    -0.377321981314E+03   -0.12111E-03   -0.15379E-03 12568   0.168E-01    0.760E-01
DAV:  11    -0.377322026790E+03   -0.45476E-04   -0.42001E-04 14088   0.801E-02    0.133E+00
DAV:  12    -0.377321993518E+03    0.33271E-04   -0.83505E-05  9120   0.550E-02    0.924E-01
DAV:  13    -0.377321970559E+03    0.22960E-04   -0.86625E-05 10128   0.606E-02    0.257E-01
DAV:  14    -0.377321972586E+03   -0.20273E-05   -0.31242E-05  7016   0.263E-02
   1 F= -.37732197E+03 E0= -.37732197E+03  d E =-.184490E-83
  in kB      97.34435    97.96334    98.36499     0.07365    -0.08055    -0.29657
  external pressure =       97.89 kB  Pullay stress =        0.00 kB

TlPO3 at 10 GPa, as DFT relaxed it:
Pca21; a 9.891, b 5.715, c 4.456, α 90.0, β 90.0, γ 90.0
Tl 4a 0.371 0.525 0.448
P 4a 0.654 0.977 0.493
O 4a 0.427 0.813 0.921
O 4a 0.699 0.998 0.838
O 4a 0.395 0.263 0.934
Tl has 9 O at 2.61–3.11 Å; P has 4 O at 1.48–1.61 Å.

VASP's OSZICAR for TlPO3 at 10 GPa, and the stress from its OUTCAR, to which the script adds a correction for the finite basis (the Pulay stress):
       N       E                     dE             d eps       ncg     rms          rms(c)
DAV:   1    -0.353710576030E+03   -0.35371E+03   -0.35972E+00  5352   0.174E+01    0.203E+00
DAV:   2    -0.353700511025E+03    0.10065E-01   -0.41894E-01  6336   0.494E+00    0.182E+00
DAV:   3    -0.353697859446E+03    0.26516E-02   -0.47926E-02  6704   0.148E+00    0.119E+00
DAV:   4    -0.353698401442E+03   -0.54200E-03   -0.66275E-03  6776   0.750E-01    0.309E-01
DAV:   5    -0.353697853687E+03    0.54775E-03   -0.15099E-03  6488   0.280E-01    0.641E-02
DAV:   6    -0.353697849874E+03    0.38136E-05   -0.45346E-04  6416   0.151E-01    0.320E-02
DAV:   7    -0.353697849244E+03    0.62958E-06   -0.16783E-05  3536   0.456E-02
   1 F= -.35369785E+03 E0= -.35369785E+03  d E =-.212780E-52
  in kB      97.35748    97.93042    97.70613     0.00000     0.00000     0.00000
  external pressure =       97.66 kB  Pullay stress =        0.00 kB

KPO3 at 10 GPa, as DFT relaxed it:
Pbcm; a 5.005, b 9.713, c 4.773, α 90.0, β 90.0, γ 90.0
K 4d 0.059 0.897 0.750
P 4d 0.466 0.156 0.750
O 4d 0.372 0.529 0.750
O 4d 0.830 0.655 0.750
O 4c 0.576 0.250 0.000
K has 9 O at 2.51–2.95 Å; P has 4 O at 1.48–1.60 Å.

VASP's OSZICAR for KPO3 at 10 GPa, and the stress from its OUTCAR, to which the script adds a correction for the finite basis (the Pulay stress):
       N       E                     dE             d eps       ncg     rms          rms(c)
DAV:   1    -0.185726475963E+03   -0.18573E+03   -0.35401E+00  4680   0.137E+01    0.258E+00
DAV:   2    -0.185663642411E+03    0.62834E-01   -0.38364E-01  5632   0.520E+00    0.178E+00
DAV:   3    -0.185663197210E+03    0.44520E-03   -0.78761E-02  5720   0.150E+00    0.133E+00
DAV:   4    -0.185663747951E+03   -0.55074E-03   -0.95486E-03  5592   0.861E-01    0.448E-01
DAV:   5    -0.185663185987E+03    0.56196E-03   -0.33992E-03  5224   0.377E-01    0.193E-01
DAV:   6    -0.185663265682E+03   -0.79695E-04   -0.13768E-03  5928   0.243E-01    0.124E-01
DAV:   7    -0.185663183540E+03    0.82142E-04   -0.16548E-04  5056   0.105E-01    0.530E-02
DAV:   8    -0.185663170474E+03    0.13066E-04   -0.10495E-04  5304   0.644E-02    0.137E-02
DAV:   9    -0.185663170050E+03    0.42418E-06   -0.59440E-06  2808   0.271E-02
   1 F= -.18566317E+03 E0= -.18566317E+03  d E =-.948480E-11
  in kB      97.12211    97.85287    98.70488     0.00000     0.00000    -0.00000
  external pressure =       97.89 kB  Pullay stress =        0.00 kB

RbPO3 at 10 GPa, as DFT relaxed it:
Pbcm; a 5.256, b 10.086, c 4.809, α 90.0, β 90.0, γ 90.0
Rb 4d 0.058 0.105 0.750
P 4d 0.465 0.659 0.250
O 4d 0.184 0.655 0.250
O 4d 0.374 0.039 0.250
O 4c 0.436 0.250 0.500
Rb has 9 O at 2.69–3.00 Å; P has 4 O at 1.48–1.60 Å.

VASP's OSZICAR for RbPO3 at 10 GPa, and the stress from its OUTCAR, to which the script adds a correction for the finite basis (the Pulay stress):
       N       E                     dE             d eps       ncg     rms          rms(c)
DAV:   1    -0.216060549760E+03   -0.21606E+03   -0.38416E+00  4500   0.142E+01    0.837E+00
DAV:   2    -0.216052154819E+03    0.83949E-02   -0.34862E-01  5648   0.439E+00    0.333E+00
DAV:   3    -0.216050689496E+03    0.14653E-02   -0.43863E-02  6068   0.110E+00    0.359E+00
DAV:   4    -0.216052380401E+03   -0.16909E-02   -0.18578E-02  5848   0.657E-01    0.450E+00
DAV:   5    -0.216051691374E+03    0.68903E-03   -0.26946E-03  5528   0.385E-01    0.270E+00
DAV:   6    -0.216051539923E+03    0.15145E-03   -0.10387E-03  5768   0.197E-01    0.728E-01
DAV:   7    -0.216051534758E+03    0.51650E-05   -0.11020E-04  5464   0.714E-02    0.352E-01
DAV:   8    -0.216051534837E+03   -0.78791E-07   -0.19811E-05  3216   0.269E-02
   1 F= -.21605153E+03 E0= -.21605153E+03  d E =-.168042E-27
  in kB      97.25985    97.83149    98.50688     0.00000     0.00000     0.00000
  external pressure =       97.87 kB  Pullay stress =        0.00 kB
